# The filling of voids for F1-1: Sr3Y13Al4

Its self-consistent runs, the preliminary ones and those for corrections included. Energies and band edges depend on the cutoff and k-points, and different programs and functionals share no zero
| Program | Functional | Cutoff (eV) | Cell | Å³/atom | k-points | Energy (eV) | Pressure (GPa) | Largest force (eV/Å) |
| --- | --- | --- | --- | --- | --- | --- | --- | --- |
| VASP | r2scan+rvv10 (spin) | 500 | Sr3Y13Al4 | 31.750 | 6 | −349.03392 |  | 0.0600 |
| VASP | r2scan+rvv10 (spin) | 600 | Sr3Y13Al4 | 31.714 | 9 | −348.96239 | 0.007 | 0.0253 |
| VASP | r2scan+rvv10 (spin) | 500 | Sr3Y13Al4H2 | 29.080 | 6 | −358.08796 |  | 0.1223 |
| VASP | r2scan+rvv10 (spin) | 600 | Sr3Y13Al4H2 | 29.006 | 9 | −358.05617 | 0.004 | 0.0096 |
| VASP | r2scan+rvv10 (spin) | 500 | Sr3Y13Al4H2 | 29.093 | 6 | −358.10297 |  | 0.1950 |
| VASP | r2scan+rvv10 (spin) | 600 | Sr3Y13Al4H2 | 28.945 | 9 | −358.06749 | 0.016 | 0.0162 |
| VASP | r2scan+rvv10 (spin) | 500 | Sr3Y13Al4H2 | 28.945 | 6 | −358.11212 |  | 0.1154 |
| VASP | r2scan+rvv10 (spin) | 600 | Sr3Y13Al4H2 | 28.979 | 14 | −358.11869 | 0.009 | 0.0142 |
| VASP | r2scan+rvv10 (spin) | 500 | Sr3Y13Al4H2 | 28.979 | 14 | −358.09462 |  | 0.0293 |
| VASP | r2scan+rvv10 | 500 | Sr3Y13Al4H2 | 28.979 | 14 | −358.09286 |  | 0.0282 |
| VASP | r2scan+rvv10 | 600 | Sr3Y13Al4H2 | 28.979 | 33 | −358.09956 | −0.069 | 0.0286 |
| VASP | r2scan+rvv10 (spin) | 500 | Y8Al4 | 26.676 | 8 | −191.36931 |  | 0.1044 |
| VASP | r2scan+rvv10 (spin) | 600 | Y8Al4 | 26.540 | 12 | −191.39162 | 0.021 | 0.0044 |
| VASP | r2scan+rvv10 (spin) | 600 | Y8Al4 | 26.539 | 12 | −191.39160 | 0.024 | 0.0054 |
| VASP | r2scan+rvv10 (spin) | 500 | Y8Al4 | 26.540 | 24 | −191.37496 |  | 0.0100 |
| VASP | r2scan+rvv10 | 500 | Y8Al4 | 26.540 | 24 | −191.37496 |  | 0.0094 |
| VASP | r2scan+rvv10 | 600 | Y8Al4 | 26.540 | 36 | −191.38291 | −0.038 | 0.0155 |
| VASP | r2scan+rvv10 (spin) | 500 | Y1H2 | 11.700 | 10 | −29.32114 |  | 0.0000 |
| VASP | r2scan+rvv10 (spin) | 600 | Y1H2 | 11.639 | 16 | −29.36987 | −0.006 | 0.0000 |
| VASP | r2scan+rvv10 (spin) | 600 | Y1H2 | 11.639 | 16 | −29.36987 | −0.013 | 0.0000 |
| VASP | r2scan+rvv10 (spin) | 500 | Y1H2 | 11.639 | 35 | −29.35849 |  | 0.0000 |
| VASP | r2scan+rvv10 | 500 | Y1H2 | 11.639 | 35 | −29.35844 |  | 0.0000 |
| VASP | r2scan+rvv10 | 600 | Y1H2 | 11.639 | 120 | −29.36942 | −0.053 | 0.0000 |
| VASP | r2scan+rvv10 | 600 | Sr3Y13Al4H2 | 28.979 | 28 | −358.09470 | −0.037 | 0.0379 |
